# A shear to the peak of the stress for F1-1: NaCuAgAuO2

Its self-consistent runs, the preliminary ones and those for corrections included. Energies and band edges depend on the cutoff and k-points, and different programs and functionals share no zero
| Program | Functional | Cutoff (eV) | Cell | Å³/atom | k-points | Energy (eV) | Pressure (GPa) | Largest force (eV/Å) |
| --- | --- | --- | --- | --- | --- | --- | --- | --- |
| Our DFT code | r2scan+rvv10 (spin) | 500 | Na4Ag4Cu4Au4O8 | 13.178 | 12 | −120067.71213 | −0.014 | 0.1457 |
| Our DFT code | r2scan+rvv10 (spin) | 500 | Na4Ag4Cu4Au4O8 | 13.211 | 40 | −120067.70002 | 0.010 | 0.0071 |
| Our DFT code | r2scan+rvv10 (spin) | 500 | Na4Ag4Cu4Au4O8 | 13.211 | 83 | −120067.70832 | 0.021 | 0.0141 |
| Our DFT code | r2scan+rvv10 (spin) | 500 | Na4Ag4Cu4Au4O8 | 13.211 | 114 | −120067.69160 | 0.010 | 0.0010 |
| Our DFT code | r2scan+rvv10 (spin) | 500 | Na4Ag4Cu4Au4O8 | 13.344 | 114 | −120067.66773 | −1.191 | 0.0008 |
| Our DFT code | r2scan+rvv10 (spin) | 500 | Na4Ag4Cu4Au4O8 | 13.344 | 114 | −120067.67459 | −0.875 | 0.0006 |
| Our DFT code | r2scan+rvv10 (spin) | 500 | Na4Ag4Cu4Au4O8 | 13.344 | 114 | −120067.68749 | −0.492 | 0.0008 |
| Our DFT code | r2scan+rvv10 (spin) | 500 | Na4Ag4Cu4Au4O8 | 13.211 | 114 | −120067.68600 | 0.026 | 0.0013 |
| Our DFT code | r2scan+rvv10 (spin) | 500 | Na4Ag4Cu4Au4O8 | 13.211 | 114 | −120067.68934 | 0.049 | 0.0005 |
| Our DFT code | r2scan+rvv10 (spin) | 500 | Na4Ag4Cu4Au4O8 | 13.230 | 114 | −120067.69196 | 0.012 | 0.0010 |
| Our DFT code | r2scan+rvv10 (spin) | 500 | Na4Ag4Cu4Au4O8 | 13.228 | 114 | −120067.69199 | −0.002 | 0.0009 |
| Our DFT code | r2scan+rvv10 (spin) | 500 | Na4Ag4Cu4Au4O8 | 13.276 | 114 | −120067.64447 | 0.024 | 0.0018 |
| Our DFT code | r2scan+rvv10 (spin) | 500 | Na4Ag4Cu4Au4O8 | 13.267 | 114 | −120067.64591 | −0.006 | 0.0009 |
| Our DFT code | r2scan+rvv10 (spin) | 500 | Na4Ag4Cu4Au4O8 | 13.260 | 114 | −120067.64597 | −0.004 | 0.0017 |
| Our DFT code | r2scan+rvv10 (spin) | 500 | Na4Ag4Cu4Au4O8 | 13.303 | 114 | −120067.51528 | 0.080 | 0.0013 |
| Our DFT code | r2scan+rvv10 (spin) | 500 | Na4Ag4Cu4Au4O8 | 13.396 | 114 | −120067.52064 | 0.050 | 0.0009 |
| Our DFT code | r2scan+rvv10 (spin) | 500 | Na4Ag4Cu4Au4O8 | 13.476 | 114 | −120067.52277 | 0.034 | 0.0008 |
| Our DFT code | r2scan+rvv10 (spin) | 500 | Na4Ag4Cu4Au4O8 | 13.545 | 114 | −120067.52328 | 0.003 | 0.0014 |
| Our DFT code | r2scan+rvv10 (spin) | 500 | Na4Ag4Cu4Au4O8 | 13.559 | 114 | −120067.52325 | 0.002 | 0.0010 |
| Our DFT code | r2scan+rvv10 (spin) | 500 | Na4Ag4Cu4Au4O8 | 13.847 | 114 | −120067.50912 | −0.401 | 0.0002 |
| Our DFT code | r2scan+rvv10 (spin) | 500 | Na4Ag4Cu4Au4O8 | 13.713 | 114 | −120067.50991 | 0.098 | 0.0010 |
| Our DFT code | r2scan+rvv10 (spin) | 500 | Na4Ag4Cu4Au4O8 | 13.777 | 114 | −120067.50842 | 0.283 | 0.0013 |
| Our DFT code | r2scan+rvv10 (spin) | 500 | Na4Ag4Cu4Au4O8 | 13.790 | 114 | −120067.51250 | −0.038 | 0.0006 |
| Our DFT code | r2scan+rvv10 (spin) | 500 | Na4Ag4Cu4Au4O8 | 13.778 | 114 | −120067.51253 | 0.009 | 0.0012 |
| Our DFT code | r2scan+rvv10 (spin) | 500 | Na4Ag4Cu4Au4O8 | 13.781 | 114 | −120067.51253 | −0.004 | 0.0010 |
| Our DFT code | r2scan+rvv10 (spin) | 500 | Na4Ag4Cu4Au4O8 | 13.780 | 114 | −120067.51253 | 0.000 | 0.0010 |
